# A pull to the peak of the stress for S6: Mg3TeI10

Its self-consistent runs. A gap that is reported also takes in k-points off these meshes
| Program | Functional | Cutoff (eV) | Cell | Å³/atom | k-points | Energy (eV) | Band edges on its mesh (eV) | Pressure (GPa) | Largest force (eV/Å) |
| --- | --- | --- | --- | --- | --- | --- | --- | --- | --- |
| Our DFT code | r2scan+rvv10 | 500 | Mg6Te2I20 | 37.260 | 10 | −176083.32052 | 4.4744 6.6614 | −0.172 | 0.0020 |
| Our DFT code | r2scan+rvv10 | 500 | Mg6Te2I20 | 37.634 | 10 | −176083.30675 | 4.3539 6.5543 | −0.323 | 0.0011 |
| Our DFT code | r2scan+rvv10 | 500 | Mg6Te2I20 | 37.634 | 10 | −176083.31069 | 4.3445 6.5459 | −0.273 | 0.0016 |
| Our DFT code | r2scan+rvv10 | 500 | Mg6Te2I20 | 37.259 | 10 | −176083.31529 | 4.4701 6.6585 | −0.134 | 0.0004 |
| Our DFT code | r2scan+rvv10 | 500 | Mg6Te2I20 | 37.259 | 10 | −176083.31668 | 4.4770 6.6548 | −0.165 | 0.0006 |
| Our DFT code | r2scan+rvv10 | 500 | Mg6Te2I20 | 37.259 | 10 | −176083.31281 | 4.4839 6.6624 | −0.166 | 0.0017 |
| Our DFT code | r2scan+rvv10 | 500 | Mg6Te2I20 | 37.096 | 10 | −176083.32130 | 4.5372 6.7136 | −0.116 | 0.0013 |
| Our DFT code | r2scan+rvv10 | 500 | Mg6Te2I20 | 37.114 | 10 | −176083.32132 | 4.5292 6.7073 | −0.120 | 0.0012 |
| Our DFT code | r2scan+rvv10 | 500 | Mg6Te2I20 | 37.128 | 10 | −176083.14015 | 4.6168 6.6170 | −0.230 | 0.0015 |
| Our DFT code | r2scan+rvv10 | 500 | Mg6Te2I20 | 37.977 | 10 | −176083.15236 | 4.2988 6.3662 | −0.530 | 0.0024 |
| Our DFT code | r2scan+rvv10 | 500 | Mg6Te2I20 | 37.745 | 10 | −176083.15467 | 4.3840 6.4329 | −0.457 | 0.0020 |
| Our DFT code | r2scan+rvv10 | 500 | Mg6Te2I20 | 38.548 | 10 | −176082.68172 | 4.2073 6.0956 | −0.774 | 0.0014 |
| Our DFT code | r2scan+rvv10 | 500 | Mg6Te2I20 | 38.548 | 10 | −176082.68289 | 4.2117 6.0948 | −0.782 | 0.0006 |
| Our DFT code | r2scan+rvv10 | 500 | Mg6Te2I20 | 39.307 | 10 | −176082.02683 | 4.0264 5.7944 | −0.906 | 0.0005 |
| Our DFT code | r2scan+rvv10 | 500 | Mg6Te2I20 | 39.375 | 10 | −176082.02830 | 3.9998 5.7758 | −0.915 | 0.0018 |
| Our DFT code | r2scan+rvv10 | 500 | Mg6Te2I20 | 40.163 | 10 | −176081.47048 | 3.7654 5.5254 | −0.639 | 0.0025 |
| Our DFT code | r2scan+rvv10 | 500 | Mg6Te2I20 | 40.334 | 10 | −176081.48347 | 3.7188 5.4791 | −0.631 | 0.0018 |
| Our DFT code | r2scan+rvv10 | 500 | Mg6Te2I20 | 40.360 | 10 | −176081.48379 | 3.7113 5.4718 | −0.634 | 0.0021 |
| Our DFT code | r2scan+rvv10 | 500 | Mg6Te2I20 | 38.966 | 10 | −176082.36901 | 4.1140 5.9284 | −0.892 | 0.0025 |
| Our DFT code | r2scan+rvv10 | 500 | Mg6Te2I20 | 39.774 | 10 | −176081.72028 | 3.8609 5.6468 | −0.734 | 0.0010 |
| Our DFT code | r2scan+rvv10 | 500 | Mg6Te2I20 | 39.850 | 10 | −176081.72531 | 3.8401 5.6236 | −0.710 | 0.0016 |
| Our DFT code | r2scan+rvv10 | 500 | Mg6Te2I20 | 39.575 | 10 | −176081.86319 | 3.9268 5.7106 | −0.852 | 0.0007 |
| Our DFT code | r2scan+rvv10 | 500 | Mg6Te2I20 | 39.606 | 10 | −176081.86419 | 3.9124 5.7018 | −0.833 | 0.0015 |
